# A search for the first reaction for F3-1: Eu3LuMg

Its self-consistent runs, the preliminary ones and those for corrections included. Energies and band edges depend on the cutoff and k-points, and different programs and functionals share no zero
| Program | Functional | Cutoff (eV) | Cell | Å³/atom | k-points | Energy (eV) | Pressure (GPa) | Largest force (eV/Å) |
| --- | --- | --- | --- | --- | --- | --- | --- | --- |
| VASP | r2scan+rvv10 (spin) | 500 | Eu1Mg1 | 31.879 | 18 | −43.11818 |  | 0.0000 |
| VASP | r2scan+rvv10 (spin) | 600 | Eu1Mg1 | 31.975 | 36 | −43.10322 | −0.050 | 0.0000 |
| VASP | r2scan+rvv10 (spin) | 500 | Eu2Mg2 | 31.975 | 39 | −86.15404 |  | 0.0000 |
| VASP | r2scan+rvv10 (spin) | 500 | Eu1Mg1 | 31.975 | 75 | −43.09103 |  | 0.0000 |
| VASP | r2scan+rvv10 (spin) | 500 | Eu2Mg2 | 31.975 | 42 | −86.35458 |  | 0.0000 |
| VASP | r2scan+rvv10 (spin) | 500 | Eu2Mg2 | 31.975 | 42 | −86.18825 |  | 0.0000 |
| VASP | r2scan+rvv10 (spin) | 500 | Eu2Mg2 | 31.975 | 69 | −86.19880 |  | 0.0000 |
| VASP | r2scan+rvv10 (spin) | 500 | Eu1Mg1 | 31.975 | 75 | −43.09258 |  | 0.0000 |
| VASP | r2scan+rvv10 (spin) | 500 | Eu2Mg2 | 31.975 | 74 | −86.33569 |  | 0.0000 |
| VASP | r2scan+rvv10 (spin) | 500 | Eu1Mg1 | 31.975 | 90 | −43.09091 |  | 0.0000 |
| VASP | r2scan+rvv10 (spin) | 600 | Eu2Mg2 | 31.975 | 100 | −86.38186 | −0.220 | 0.0000 |
| VASP | r2scan+rvv10 (spin) | 500 | Eu5Mg1 | 37.885 | 6 | −198.75785 |  | 0.0089 |
| VASP | r2scan+rvv10 (spin) | 600 | Eu5Mg1 | 36.708 | 12 | −198.88065 | −0.072 | 0.0006 |
| VASP | r2scan+rvv10 (spin) | 500 | Eu5Mg1 | 36.708 | 20 | −198.25339 |  | 0.1728 |
| VASP | r2scan+rvv10 (spin) | 500 | Eu5Mg1 | 36.708 | 20 | −198.80998 |  | 0.0022 |
| VASP | r2scan+rvv10 (spin) | 500 | Eu5Mg1 | 36.708 | 52 | −198.17320 |  | 0.1576 |
| VASP | r2scan+rvv10 (spin) | 500 | Eu5Mg1 | 36.708 | 36 | −198.32300 |  | 0.1629 |
| VASP | r2scan+rvv10 (spin) | 500 | Eu10Mg2 | 36.708 | 12 | −397.23064 |  | 0.3317 |
| VASP | r2scan+rvv10 (spin) | 500 | Eu10Mg2 | 36.708 | 12 | −396.87605 |  | 0.2852 |
| VASP | r2scan+rvv10 (spin) | 600 | Eu5Mg1 | 36.708 | 28 | −198.88360 | −0.187 | 0.0017 |
| VASP | r2scan+rvv10 (spin) | 500 | Eu2Mg2 | 32.251 | 16 | −86.22646 |  | 0.0146 |
| VASP | r2scan+rvv10 (spin) | 600 | Eu2Mg2 | 31.864 | 16 | −86.22749 | −0.005 | 0.0015 |
| VASP | r2scan+rvv10 (spin) | 500 | Eu2Mg2 | 31.864 | 45 | −86.35227 |  | 0.0022 |
| VASP | r2scan+rvv10 (spin) | 500 | Eu2Mg2 | 31.864 | 45 | −86.19176 |  | 0.0015 |
| VASP | r2scan+rvv10 (spin) | 500 | Eu4Mg4 | 31.864 | 27 | −172.43335 |  | 0.0013 |
| VASP | r2scan+rvv10 (spin) | 500 | Eu4Mg4 | 31.864 | 27 | −172.33558 |  | 0.0019 |
| VASP | r2scan+rvv10 (spin) | 500 | Eu4Mg4 | 31.864 | 30 | −172.43590 |  | 0.0017 |
| VASP | r2scan+rvv10 (spin) | 500 | Eu2Mg2 | 31.864 | 48 | −86.19284 |  | 0.0012 |
| VASP | r2scan+rvv10 (spin) | 600 | Eu2Mg2 | 31.470 | 20 | −86.39005 | 0.006 | 0.0038 |
| VASP | r2scan+rvv10 (spin) | 600 | Eu2Mg2 | 31.470 | 160 | −86.38989 | 0.086 | 0.0037 |
| VASP | r2scan+rvv10 (spin) | 500 | Eu4Mg1 | 38.715 | 6 | −159.91577 |  | 0.0573 |
| VASP | r2scan+rvv10 (spin) | 600 | Eu4Mg1 | 36.553 | 10 | −159.93951 | −0.030 | 0.0017 |
| VASP | r2scan+rvv10 (spin) | 500 | Eu4Mg1 | 36.553 | 21 | −159.28905 |  | 0.2594 |
| VASP | r2scan+rvv10 (spin) | 500 | Eu4Mg1 | 36.553 | 21 | −159.88511 |  | 0.0117 |
| VASP | r2scan+rvv10 (spin) | 500 | Eu4Mg1 | 36.553 | 21 | −159.91384 |  | 0.3439 |
| VASP | r2scan+rvv10 (spin) | 500 | Eu4Mg1 | 36.553 | 21 | −159.54967 |  | 0.6522 |
| VASP | r2scan+rvv10 (spin) | 500 | Eu8Mg2 | 36.553 | 22 | −318.71680 |  | 0.3364 |
| VASP | r2scan+rvv10 (spin) | 500 | Eu4Mg1 | 36.553 | 22 | −159.87918 |  | 0.0179 |
| VASP | r2scan+rvv10 (spin) | 500 | Eu8Mg2 | 36.553 | 15 | −319.82905 |  | 0.3213 |
| VASP | r2scan+rvv10 (spin) | 500 | Eu8Mg2 | 36.553 | 15 | −319.74101 |  | 0.0566 |
| VASP | r2scan+rvv10 (spin) | 500 | Eu8Mg2 | 36.553 | 22 | −318.62204 |  | 0.2341 |
| VASP | r2scan+rvv10 (spin) | 600 | Eu4Mg1 | 36.915 | 10 | −160.01303 | −0.002 | 0.0108 |
| VASP | r2scan+rvv10 (spin) | 600 | Eu8Mg2 | 37.011 | 9 | −320.01235 | −0.071 | 0.0029 |
| VASP | r2scan+rvv10 (spin) | 600 | Eu4Mg1 | 36.915 | 35 | −160.01620 | −0.005 | 0.0266 |
| VASP | r2scan+rvv10 (spin) | 600 | Eu8Mg2 | 37.011 | 25 | −320.00815 | −0.218 | 0.0146 |
| VASP | r2scan+rvv10 | 600 | O1H2 | 650.000 | 1 | −15.06425 | −0.002 | 0.0013 |
| VASP | r2scan+rvv10 | 600 | O1H2 | 650.000 | 1 | −15.06426 | −0.002 | 0.0012 |
| VASP | r2scan+rvv10 (spin) | 500 | H24O12 | 7.553 | 6 | −189.25167 |  | 0.1471 |
| VASP | r2scan+rvv10 | 600 | H24O12 | 7.623 | 6 | −189.36414 | 0.038 | 0.0126 |
| VASP | r2scan+rvv10 | 600 | H24O12 | 7.623 | 16 | −189.36403 | −0.232 | 0.0126 |
| VASP | r2scan+rvv10 (spin) | 500 | H24O12 | 7.799 | 6 | −189.14530 |  | 0.1302 |
| VASP | r2scan+rvv10 | 600 | H24O12 | 7.701 | 6 | −189.29033 | 0.054 | 0.0072 |
| VASP | r2scan+rvv10 | 600 | H24O12 | 7.701 | 18 | −189.29000 | −0.189 | 0.0077 |
| VASP | r2scan+rvv10 (spin) | 500 | H8O4 | 6.227 | 12 | −63.04217 |  | 0.1829 |
| VASP | r2scan+rvv10 | 600 | H8O4 | 6.064 | 12 | −63.09340 | 0.126 | 0.0226 |
| VASP | r2scan+rvv10 | 600 | H8O4 | 6.064 | 40 | −63.09294 | −0.169 | 0.0225 |
| VASP | r2scan+rvv10 (spin) | 500 | Lu1H2 | 10.349 | 10 | −46.42350 |  | 0.0000 |
| VASP | r2scan+rvv10 | 600 | Lu1H2 | 10.349 | 16 | −46.47871 | −0.042 | 0.0000 |
| VASP | r2scan+rvv10 (spin) | 500 | Lu1H2 | 10.349 | 35 | −46.46728 |  | 0.0000 |
| VASP | r2scan+rvv10 | 500 | Lu1H2 | 10.349 | 35 | −46.46729 |  | 0.0000 |
| VASP | r2scan+rvv10 | 600 | Lu1H2 | 10.349 | 120 | −46.48133 | −0.049 | 0.0000 |
| VASP | r2scan+rvv10 (spin) | 500 | Lu16O24 | 13.857 | 3 | −891.04934 |  | 0.0660 |
| VASP | r2scan+rvv10 | 600 | Lu16O24 | 13.928 | 3 | −891.07585 | −0.077 | 0.0140 |
| VASP | r2scan+rvv10 | 600 | Lu16O24 | 13.928 | 7 | −891.07771 | 0.210 | 0.0151 |
| VASP | r2scan+rvv10 (spin) | 500 | Eu3Mg1 | 36.148 | 15 | −121.02838 |  | 0.0475 |
| VASP | r2scan+rvv10 (spin) | 600 | Eu3Mg1 | 35.443 | 15 | −121.07739 | 0.038 | 0.0021 |
| VASP | r2scan+rvv10 (spin) | 500 | Eu3Mg1 | 35.443 | 34 | −120.78050 |  | 0.1520 |
| VASP | r2scan+rvv10 (spin) | 500 | Eu3Mg1 | 35.443 | 34 | −121.01320 |  | 0.0144 |
| VASP | r2scan+rvv10 (spin) | 500 | Eu3Mg1 | 35.443 | 50 | −120.62429 |  | 0.1868 |
| VASP | r2scan+rvv10 (spin) | 500 | Eu6Mg2 | 35.443 | 24 | −241.45962 |  | 0.1015 |
| VASP | r2scan+rvv10 (spin) | 500 | Eu6Mg2 | 35.443 | 24 | −241.08243 |  | 0.1190 |
| VASP | r2scan+rvv10 (spin) | 500 | Eu6Mg2 | 35.443 | 39 | −241.10779 |  | 0.1057 |
| VASP | r2scan+rvv10 (spin) | 500 | Eu3Mg1 | 35.443 | 48 | −121.00833 |  | 0.0243 |
| VASP | r2scan+rvv10 (spin) | 500 | Eu6Mg2 | 35.443 | 39 | −241.55851 |  | 0.3006 |
| VASP | r2scan+rvv10 (spin) | 500 | Eu6Mg2 | 35.443 | 32 | −241.41501 |  | 0.1685 |
| VASP | r2scan+rvv10 (spin) | 500 | Eu3Mg1 | 35.443 | 42 | −121.00855 |  | 0.0215 |
| VASP | r2scan+rvv10 (spin) | 500 | Eu6Mg2 | 35.443 | 39 | −241.73734 |  | 0.2898 |
| VASP | r2scan+rvv10 (spin) | 500 | Eu3Mg1 | 35.443 | 48 | −121.01316 |  | 0.0264 |
| VASP | r2scan+rvv10 (spin) | 600 | Eu6Mg2 | 35.895 | 13 | −241.90685 | 0.014 | 0.0091 |
| VASP | r2scan+rvv10 (spin) | 600 | Eu3Mg1 | 35.443 | 162 | −121.05720 | 0.082 | 0.0294 |
| VASP | r2scan+rvv10 (spin) | 600 | Eu6Mg2 | 35.895 | 53 | −241.89514 | 0.013 | 0.0090 |
| VASP | r2scan+rvv10 (spin) | 500 | Eu2Mg1 | 35.930 | 12 | −82.05546 |  | 0.0657 |
| VASP | r2scan+rvv10 (spin) | 600 | Eu2Mg1 | 33.699 | 12 | −82.11072 | −0.078 | 0.0020 |
| VASP | r2scan+rvv10 (spin) | 600 | Eu2Mg1 | 34.058 | 14 | −82.11405 | 0.070 | 0.0020 |
| VASP | r2scan+rvv10 (spin) | 500 | Eu2Mg1 | 34.058 | 30 | −81.75608 |  | 0.4867 |
| VASP | r2scan+rvv10 (spin) | 500 | Eu2Mg1 | 34.058 | 30 | −82.08871 |  | 0.0086 |
| VASP | r2scan+rvv10 (spin) | 500 | Eu4Mg2 | 34.058 | 32 | −163.53337 |  | 0.4000 |
| VASP | r2scan+rvv10 (spin) | 500 | Eu2Mg1 | 34.058 | 34 | −82.09207 |  | 0.0119 |
| VASP | r2scan+rvv10 (spin) | 500 | Eu4Mg2 | 34.058 | 24 | −164.15361 |  | 0.0204 |
| VASP | r2scan+rvv10 (spin) | 500 | Eu4Mg2 | 34.058 | 24 | −163.58851 |  | 0.4105 |
| VASP | r2scan+rvv10 (spin) | 500 | Eu4Mg2 | 34.058 | 46 | −163.86797 |  | 0.3024 |
| VASP | r2scan+rvv10 (spin) | 500 | Eu2Mg1 | 34.058 | 38 | −82.08694 |  | 0.0030 |
| VASP | r2scan+rvv10 (spin) | 500 | Eu4Mg2 | 34.058 | 32 | −163.62431 |  | 0.5646 |
| VASP | r2scan+rvv10 (spin) | 600 | Eu2Mg1 | 34.058 | 108 | −82.11442 | −0.010 | 0.0079 |
| VASP | r2scan+rvv10 (spin) | 500 | Eu2Mg1 | 35.930 | 30 | −82.05121 |  | 0.0529 |
| VASP | r2scan+rvv10 (spin) | 500 | Eu2Mg1 | 35.930 | 30 | −81.81897 |  | 0.4352 |
| VASP | r2scan+rvv10 (spin) | 500 | Eu4Mg2 | 35.930 | 32 | −163.60586 |  | 0.3342 |
| VASP | r2scan+rvv10 (spin) | 500 | Eu2Mg1 | 35.930 | 34 | −82.05878 |  | 0.0552 |
